# Ordering by a cluster expansion and Monte Carlo: ZrTa2In3F23

DFT here is VASP in r²SCAN+rVV10.

## The cells

The lattice of ZrTa2In3F23 (F1), in its primitive cell (Å, degrees and fractional coordinates), with the shared sites' fillings Zr 0.25, In 0.75
P1; a 5.355, b 9.815, c 16.491, α 100.9, β 98.7, γ 94.2
F 0.970 0.761 0.959
F 0.706 0.526 0.986
F 0.680 0.399 0.138
F 0.889 0.123 0.123
F 0.146 0.348 0.088
F 0.176 0.530 0.956
F 0.782 0.386 0.842
F 0.563 0.634 0.854
F 0.542 0.888 0.713
F 0.586 0.750 0.558
F 0.943 0.457 0.517
F 0.294 0.590 0.410
F 0.737 0.566 0.341
F 0.515 0.365 0.399
F 0.421 0.411 0.706
F 0.035 0.616 0.807
F 0.458 0.476 0.553
F 0.821 0.276 0.287
F 0.123 0.517 0.252
F 0.324 0.240 0.236
F 0.200 0.626 0.653
F 0.945 0.710 0.474
F 0.314 0.858 0.425
Zr/In 0.432 0.420 0.036
Zr/In 0.649 0.565 0.462
Zr/In 0.003 0.322 0.198
Ta 0.868 0.571 0.888
Ta 0.188 0.435 0.617
Zr/In 0.548 0.169 0.340
F 0.203 0.069 0.990
F 0.242 0.923 0.854
F 0.238 0.892 0.117
F 0.401 0.611 0.108
F 0.712 0.835 0.090
F 0.631 0.976 0.962
F 0.273 0.136 0.793
F 0.241 0.277 0.925
F 0.910 0.400 0.666
F 0.166 0.241 0.562
F 0.854 0.987 0.534
F 0.892 0.159 0.413
F 0.221 0.044 0.324
F 0.862 0.879 0.370
F 0.714 0.107 0.856
F 0.621 0.238 0.995
F 0.998 0.881 0.668
F 0.322 0.764 0.271
F 0.633 0.007 0.247
F 0.833 0.718 0.226
F 0.773 0.122 0.681
F 0.369 0.991 0.574
F 0.468 0.146 0.462
Zr/In 0.952 0.954 0.041
Zr/In 0.136 0.032 0.459
Zr/In 0.528 0.807 0.189
Ta 0.409 0.099 0.894
Ta 0.692 0.939 0.628
Zr/In 0.053 0.701 0.345

The last line of VASP's OSZICAR on the fine mesh, in eV for the primitive cell
F1-1, 58 atoms: 1 F= -.70540496E+03 E0= -.70540496E+03  d E =-.544017E-33
O2, 58 atoms: 1 F= -.70524975E+03 E0= -.70524975E+03  d E =-.275748E-19
O3, 58 atoms: 1 F= -.70487491E+03 E0= -.70487491E+03  d E =-.233765E-77
O4, 58 atoms: 1 F= -.70482329E+03 E0= -.70482329E+03  d E =-.118264E-17
O5, 58 atoms: 1 F= -.70480811E+03 E0= -.70480811E+03  d E =-.258382E-42
O6, 58 atoms: 1 F= -.70474124E+03 E0= -.70474124E+03  d E =-.343774E-12
O7, 58 atoms: 1 F= -.70461873E+03 E0= -.70461873E+03  d E =-.277964E-20
O8, 58 atoms: 1 F= -.70461655E+03 E0= -.70461655E+03  d E =-.149991E-17
O9, 58 atoms: 1 F= -.70460553E+03 E0= -.70460553E+03  d E =-.364678E-20
O10, 58 atoms: 1 F= -.70450853E+03 E0= -.70450853E+03  d E =-.549142E-11
O11, 58 atoms: 1 F= -.70447973E+03 E0= -.70447973E+03  d E =-.122339E-20
O12, 58 atoms: 1 F= -.70430272E+03 E0= -.70430272E+03  d E =-.574754E-21
O13, 58 atoms: 1 F= -.70401386E+03 E0= -.70401386E+03  d E =-.233475E-19
O14, 58 atoms: 1 F= -.70389146E+03 E0= -.70389146E+03  d E =-.687664E-24

Orderings in DFT, in meV per atom from the lowest. Those without an earlier name are named O with their rank
| Ordering | Atoms | Space group | Volume (Å³/atom) | Gap in r²SCAN+rVV10 (eV) | DFT | Predicted with it left out |
| --- | --- | --- | --- | --- | --- | --- |
| F1-1 | 58 | P1 | 14.10 | 5.576 | 0.00 | 1.13 |
| O2 | 58 | P1 | 13.96 | 5.534 | 2.68 | 3.03 |
| O3 | 58 | P1 | 14.07 | 5.405 | 9.14 | 8.32 |
| O4 | 58 | P1 | 14.03 | 4.954 | 10.03 | 11.04 |
| O5 | 58 | P1 | 13.94 | 5.416 | 10.29 | 11.12 |
| O6 | 58 | P1 | 14.09 | 5.030 | 11.44 | 11.68 |
| O7 | 58 | P1 | 14.01 | 5.030 | 13.56 | 11.74 |
| O8 | 58 | P1 | 14.10 | 5.084 | 13.59 | 13.01 |
| O9 | 58 | P1 | 13.98 | 4.985 | 13.78 | 12.60 |
| O10 | 58 | P1 | 14.03 | 4.856 | 15.46 | 16.47 |
| O11 | 58 | P1 | 14.06 | 4.957 | 15.95 | 15.58 |
| O12 | 58 | P1 | 14.12 | 4.972 | 19.00 | 18.56 |
| O13 | 58 | P1 | 14.02 | 4.400 | 23.98 | 25.63 |
| O14 | 58 | P1 | 14.01 | 4.455 | 26.09 | 25.67 |

## The lowest new orderings as DFT relaxed them

O2: a 5.263, b 9.725, c 16.386, α 100.5, β 98.5, γ 95.2
F 0.005 0.774 0.956
F 0.741 0.542 0.991
F 0.677 0.409 0.142
F 0.851 0.122 0.124
F 0.130 0.342 0.076
F 0.208 0.541 0.947
F 0.774 0.395 0.844
F 0.572 0.650 0.856
F 0.545 0.873 0.720
F 0.590 0.738 0.562
F 0.946 0.440 0.512
F 0.291 0.589 0.410
F 0.731 0.561 0.339
F 0.487 0.354 0.400
F 0.395 0.414 0.716
F 0.029 0.619 0.798
F 0.458 0.461 0.557
F 0.873 0.290 0.295
F 0.131 0.527 0.254
F 0.339 0.235 0.226
F 0.181 0.622 0.645
F 0.948 0.706 0.470
F 0.321 0.857 0.431
In 0.441 0.424 0.032
In 0.647 0.553 0.465
In 0.006 0.324 0.189
Ta 0.882 0.583 0.888
Ta 0.172 0.428 0.621
In 0.566 0.174 0.328
F 0.202 0.083 0.986
F 0.212 0.932 0.847
F 0.229 0.914 0.123
F 0.362 0.609 0.109
F 0.701 0.823 0.079
F 0.610 0.973 0.954
F 0.299 0.138 0.781
F 0.253 0.284 0.912
F 0.871 0.396 0.663
F 0.146 0.226 0.571
F 0.851 0.975 0.535
F 0.886 0.155 0.420
F 0.237 0.054 0.344
F 0.880 0.882 0.375
F 0.733 0.108 0.852
F 0.633 0.242 0.990
F 0.009 0.876 0.672
F 0.329 0.778 0.279
F 0.659 0.003 0.249
F 0.830 0.721 0.230
F 0.771 0.117 0.682
F 0.357 0.977 0.580
F 0.483 0.149 0.484
In 0.943 0.964 0.037
Zr 0.149 0.038 0.465
In 0.510 0.806 0.178
Ta 0.413 0.105 0.888
Ta 0.692 0.928 0.634
Zr 0.053 0.699 0.343
Energy 2.68 meV per atom.

O3: a 5.237, b 9.731, c 16.669, α 101.4, β 98.8, γ 95.3
F 0.010 0.766 0.956
F 0.733 0.536 0.992
F 0.665 0.404 0.142
F 0.856 0.114 0.124
F 0.133 0.334 0.082
F 0.194 0.528 0.947
F 0.745 0.385 0.846
F 0.562 0.647 0.861
F 0.529 0.881 0.717
F 0.560 0.748 0.562
F 0.934 0.453 0.516
F 0.296 0.597 0.415
F 0.758 0.584 0.357
F 0.531 0.372 0.399
F 0.410 0.415 0.710
F 0.013 0.602 0.800
F 0.456 0.475 0.553
F 0.821 0.280 0.289
F 0.136 0.515 0.257
F 0.320 0.237 0.242
F 0.189 0.626 0.651
F 0.960 0.717 0.502
F 0.340 0.861 0.428
In 0.431 0.419 0.033
Zr 0.654 0.578 0.468
In 0.990 0.319 0.190
Ta 0.868 0.574 0.890
Ta 0.178 0.432 0.619
Zr 0.541 0.165 0.336
F 0.217 0.076 0.988
F 0.214 0.926 0.848
F 0.243 0.912 0.122
F 0.365 0.609 0.105
F 0.698 0.821 0.073
F 0.624 0.970 0.953
F 0.301 0.134 0.785
F 0.243 0.274 0.916
F 0.878 0.391 0.659
F 0.164 0.237 0.563
F 0.828 0.992 0.540
F 0.890 0.155 0.411
F 0.223 0.029 0.316
F 0.862 0.868 0.380
F 0.738 0.104 0.854
F 0.638 0.241 0.990
F 0.996 0.881 0.668
F 0.399 0.761 0.276
F 0.655 0.010 0.252
F 0.875 0.734 0.218
F 0.773 0.128 0.692
F 0.355 0.994 0.581
F 0.453 0.152 0.454
In 0.955 0.958 0.036
In 0.124 0.023 0.465
In 0.531 0.806 0.175
Ta 0.418 0.100 0.890
Ta 0.682 0.943 0.636
In 0.084 0.711 0.331
Energy 9.14 meV per atom.

## Every temperature

Canonical Monte Carlo (mchammer), cooling 16 boxes of 12×6×4 cells with 2304 shared sites, for about 94 kept sweeps at each temperature. Energies are from the lowest ordering in DFT, and ± is the standard error over the boxes. Vibrations are left out. The random limit, as the mean of 60 random fillings of one box, has 21.32 meV per atom (its height over that ordering's fitted energy varies by ± 0.76 over refits), and an entropy of 0.0776 k per atom, from which the rest is integrated. Its error grows on cooling, and can take it below zero
| T (K) | Energy (meV/atom) | Heat capacity (k per shared site) | Entropy (k/atom) | Free energy (meV/atom) |
| --- | --- | --- | --- | --- |
| 40000 | 19.93 ± 0.03 | 0.003 ± 0.000 | 0.0774 | −246.73 |
| 16000 | 17.68 ± 0.02 | 0.020 ± 0.001 | 0.0762 | −87.41 |
| 9000 | 15.10 ± 0.02 | 0.052 ± 0.003 | 0.0736 | −42.00 |
| 6000 | 12.64 ± 0.01 | 0.095 ± 0.005 | 0.0697 | −23.37 |
| 4000 | 9.68 ± 0.02 | 0.157 ± 0.009 | 0.0625 | −11.86 |
| 3000 | 7.48 ± 0.02 | 0.211 ± 0.007 | 0.0551 | −6.75 |
| 2545 | 6.29 ± 0.01 | 0.229 ± 0.005 | 0.0500 | −4.68 |
| 2400 | 5.86 ± 0.01 | 0.238 ± 0.008 | 0.0480 | −4.07 |
| 2349 | 5.72 ± 0.01 | 0.239 ± 0.007 | 0.0474 | −3.86 |
| 2251 | 5.45 ± 0.01 | 0.233 ± 0.007 | 0.0460 | −3.47 |
| 2153 | 5.16 ± 0.01 | 0.248 ± 0.005 | 0.0444 | −3.08 |
| 2055 | 4.86 ± 0.00 | 0.254 ± 0.007 | 0.0428 | −2.72 |
| 2000 | 4.69 ± 0.01 | 0.236 ± 0.006 | 0.0418 | −2.52 |
| 1957 | 4.57 ± 0.01 | 0.259 ± 0.005 | 0.0411 | −2.36 |
| 1859 | 4.29 ± 0.01 | 0.255 ± 0.008 | 0.0394 | −2.02 |
| 1762 | 3.99 ± 0.00 | 0.242 ± 0.009 | 0.0375 | −1.70 |
| 1700 | 3.79 ± 0.01 | 0.240 ± 0.005 | 0.0361 | −1.50 |
| 1664 | 3.69 ± 0.01 | 0.234 ± 0.006 | 0.0354 | −1.39 |
| 1566 | 3.38 ± 0.00 | 0.242 ± 0.007 | 0.0332 | −1.10 |
| 1450 | 3.05 ± 0.01 | 0.239 ± 0.010 | 0.0307 | −0.78 |
| 1200 | 2.37 ± 0.01 | 0.199 ± 0.012 | 0.0247 | −0.18 |
| 1050 | 2.00 ± 0.01 | 0.186 ± 0.019 | 0.0208 | 0.11 |
| 900 | 1.64 ± 0.01 | 0.194 ± 0.021 | 0.0165 | 0.36 |
| 780 | 1.39 ± 0.01 | 0.120 ± 0.015 | 0.0131 | 0.51 |
| 680 | 1.20 ± 0.01 | 0.079 ± 0.014 | 0.0100 | 0.61 |
| 600 | 1.08 ± 0.01 | 0.071 ± 0.012 | 0.0079 | 0.68 |
| 520 | 1.00 ± 0.01 | 0.039 ± 0.011 | 0.0061 | 0.72 |
| 450 | 0.94 ± 0.01 | 0.012 ± 0.003 | 0.0048 | 0.76 |
| 390 | 0.90 ± 0.00 | 0.011 ± 0.003 | 0.0037 | 0.78 |
| 340 | 0.87 ± 0.01 | 0.008 ± 0.002 | 0.0026 | 0.79 |
| 300 | 0.85 ± 0.01 | 0.007 ± 0.002 | 0.0018 | 0.80 |
| 260 | 0.83 ± 0.01 | 0.008 ± 0.002 | 0.0012 | 0.81 |
| 225 | 0.82 ± 0.00 | 0.008 ± 0.001 | 0.0005 | 0.81 |
| 195 | 0.81 ± 0.00 | 0.004 ± 0.001 | −0.0002 | 0.81 |
| 170 | 0.80 ± 0.00 | 0.003 ± 0.001 | −0.0007 | 0.81 |
| 145 | 0.79 ± 0.00 | 0.004 ± 0.002 | −0.0011 | 0.81 |
| 125 | 0.79 ± 0.00 | 0.002 ± 0.001 | −0.0014 | 0.80 |
| 105 | 0.78 ± 0.00 | 0.003 ± 0.002 | −0.0018 | 0.80 |
| 90 | 0.78 ± 0.00 | 0.005 ± 0.005 | −0.0020 | 0.80 |
| 75 | 0.78 ± 0.00 | 0.003 ± 0.002 | −0.0021 | 0.80 |
| 62 | 0.78 ± 0.00 | 0.000 ± 0.000 | −0.0024 | 0.79 |
| 50 | 0.78 ± 0.00 | 0.007 ± 0.005 | −0.0026 | 0.79 |
| 40 | 0.78 ± 0.00 | 0.017 ± 0.012 | −0.0032 | 0.79 |

Order of Zr/In in those boxes. α is the Warren–Cowley parameter of a shell, with its number of neighbours: negative where unlike neighbours are commoner than by chance. The strongest wave's share of the occupations' variance, and the correlation beyond a quarter of the box along each axis (a root mean square), are near 0 without long-range order. Both leave out the order that comes from each element's preference for kinds of site, which the next table has, so they are also 0 in a crystal that is fully ordered in that way
| T (K) | α at 3.46 Å (0.75) | α at 4.00 Å (3.75) | α at 5.15 Å (1.5) | α at 5.49 Å (5.75) | α at 5.99 Å (1.75) | Strongest wave | Far along a | Far along b | Far along c |
| --- | --- | --- | --- | --- | --- | --- | --- | --- | --- |
| 40000 | −0.071 | −0.005 | −0.011 | −0.003 | 0.004 | 0.015 | 0.02 | 0.02 | 0.02 |
| 16000 | −0.181 | −0.011 | −0.015 | 0.003 | 0.005 | 0.015 | 0.02 | 0.02 | 0.02 |
| 9000 | −0.311 | −0.021 | −0.007 | 0.014 | −0.007 | 0.015 | 0.02 | 0.02 | 0.02 |
| 6000 | −0.429 | −0.024 | 0.004 | 0.034 | −0.024 | 0.015 | 0.02 | 0.02 | 0.02 |
| 4000 | −0.582 | −0.039 | 0.047 | 0.075 | −0.071 | 0.014 | 0.02 | 0.02 | 0.02 |
| 3000 | −0.720 | −0.058 | 0.110 | 0.124 | −0.112 | 0.014 | 0.02 | 0.02 | 0.02 |
| 2545 | −0.798 | −0.082 | 0.159 | 0.158 | −0.140 | 0.013 | 0.02 | 0.02 | 0.02 |
| 2400 | −0.829 | −0.089 | 0.178 | 0.173 | −0.150 | 0.013 | 0.02 | 0.02 | 0.02 |
| 2349 | −0.838 | −0.095 | 0.187 | 0.179 | −0.154 | 0.013 | 0.02 | 0.02 | 0.02 |
| 2251 | −0.859 | −0.102 | 0.202 | 0.188 | −0.160 | 0.013 | 0.02 | 0.02 | 0.02 |
| 2153 | −0.883 | −0.111 | 0.220 | 0.199 | −0.166 | 0.013 | 0.02 | 0.02 | 0.02 |
| 2055 | −0.909 | −0.121 | 0.240 | 0.213 | −0.174 | 0.013 | 0.02 | 0.02 | 0.02 |
| 2000 | −0.922 | −0.127 | 0.253 | 0.220 | −0.177 | 0.013 | 0.02 | 0.02 | 0.02 |
| 1957 | −0.934 | −0.132 | 0.262 | 0.226 | −0.180 | 0.012 | 0.02 | 0.02 | 0.02 |
| 1859 | −0.960 | −0.145 | 0.285 | 0.240 | −0.187 | 0.012 | 0.02 | 0.02 | 0.02 |
| 1762 | −0.991 | −0.159 | 0.310 | 0.255 | −0.194 | 0.012 | 0.02 | 0.02 | 0.02 |
| 1700 | −1.011 | −0.169 | 0.330 | 0.266 | −0.197 | 0.012 | 0.02 | 0.02 | 0.02 |
| 1664 | −1.023 | −0.174 | 0.339 | 0.272 | −0.199 | 0.012 | 0.02 | 0.02 | 0.02 |
| 1566 | −1.058 | −0.194 | 0.373 | 0.291 | −0.205 | 0.011 | 0.02 | 0.02 | 0.02 |
| 1450 | −1.101 | −0.215 | 0.412 | 0.312 | −0.211 | 0.011 | 0.02 | 0.02 | 0.02 |
| 1200 | −1.211 | −0.275 | 0.514 | 0.368 | −0.220 | 0.010 | 0.01 | 0.02 | 0.02 |
| 1050 | −1.284 | −0.313 | 0.581 | 0.402 | −0.221 | 0.010 | 0.01 | 0.02 | 0.01 |
| 900 | −1.372 | −0.366 | 0.667 | 0.448 | −0.216 | 0.008 | 0.01 | 0.01 | 0.01 |
| 780 | −1.439 | −0.406 | 0.732 | 0.484 | −0.208 | 0.007 | 0.01 | 0.01 | 0.01 |
| 680 | −1.503 | −0.450 | 0.798 | 0.522 | −0.195 | 0.006 | 0.01 | 0.01 | 0.01 |
| 600 | −1.540 | −0.477 | 0.837 | 0.546 | −0.186 | 0.005 | 0.01 | 0.01 | 0.01 |
| 520 | −1.572 | −0.501 | 0.870 | 0.567 | −0.179 | 0.004 | 0.01 | 0.01 | 0.01 |
| 450 | −1.591 | −0.520 | 0.895 | 0.583 | −0.172 | 0.003 | 0.01 | 0.00 | 0.01 |
| 390 | −1.609 | −0.534 | 0.916 | 0.595 | −0.167 | 0.003 | 0.01 | 0.01 | 0.00 |
| 340 | −1.623 | −0.549 | 0.936 | 0.608 | −0.161 | 0.002 | 0.00 | 0.00 | 0.00 |
| 300 | −1.633 | −0.560 | 0.949 | 0.618 | −0.157 | 0.002 | 0.00 | 0.00 | 0.00 |
| 260 | −1.639 | −0.568 | 0.959 | 0.624 | −0.154 | 0.001 | 0.00 | 0.00 | 0.00 |
| 225 | −1.646 | −0.576 | 0.969 | 0.631 | −0.152 | 0.001 | 0.00 | 0.00 | 0.00 |
| 195 | −1.651 | −0.582 | 0.977 | 0.636 | −0.149 | 0.001 | 0.00 | 0.00 | 0.00 |
| 170 | −1.655 | −0.586 | 0.982 | 0.640 | −0.148 | 0.000 | 0.00 | 0.00 | 0.00 |
| 145 | −1.658 | −0.589 | 0.986 | 0.643 | −0.147 | 0.000 | 0.00 | 0.00 | 0.00 |
| 125 | −1.659 | −0.591 | 0.989 | 0.645 | −0.146 | 0.000 | 0.00 | 0.00 | 0.00 |
| 105 | −1.661 | −0.593 | 0.991 | 0.646 | −0.145 | 0.000 | 0.00 | 0.00 | 0.00 |
| 90 | −1.662 | −0.594 | 0.992 | 0.647 | −0.145 | 0.000 | 0.00 | 0.00 | 0.00 |
| 75 | −1.662 | −0.595 | 0.993 | 0.648 | −0.145 | 0.000 | 0.00 | 0.00 | 0.00 |
| 62 | −1.663 | −0.595 | 0.994 | 0.648 | −0.144 | 0.000 | 0.00 | 0.00 | 0.00 |
| 50 | −1.663 | −0.596 | 0.995 | 0.649 | −0.144 | 0.000 | 0.00 | 0.00 | 0.00 |
| 40 | −1.664 | −0.597 | 0.996 | 0.650 | −0.144 | 0.000 | 0.00 | 0.00 | 0.00 |

The three sizes side by side, as 4×4×2 / 12×4×2 / 12×6×4 cells, with about 2667 / 625 / 94 kept sweeps at each temperature. A larger box whose energy stays above a smaller one's may have fallen out of equilibrium, and its entropy is then too high
| T (K) | Energy (meV/atom) | Heat capacity (k per shared site) | Strongest wave of Zr/In |
| --- | --- | --- | --- |
| 40000 | 19.86 / 19.91 / 19.93 | 0.00 / 0.00 / 0.00 | 0.10 / 0.04 / 0.02 |
| 16000 | 17.61 / 17.64 / 17.68 | 0.02 / 0.02 / 0.02 | 0.10 / 0.04 / 0.02 |
| 9000 | 15.03 / 15.11 / 15.10 | 0.05 / 0.05 / 0.05 | 0.10 / 0.04 / 0.02 |
| 6000 | 12.56 / 12.62 / 12.64 | 0.09 / 0.10 / 0.09 | 0.10 / 0.04 / 0.01 |
| 4000 | 9.62 / 9.66 / 9.68 | 0.16 / 0.16 / 0.16 | 0.09 / 0.04 / 0.01 |
| 3000 | 7.43 / 7.48 / 7.48 | 0.21 / 0.21 / 0.21 | 0.09 / 0.04 / 0.01 |
| 2545 | 6.20 / 6.28 / 6.29 | 0.23 / 0.23 / 0.23 | 0.08 / 0.03 / 0.01 |
| 2400 | 5.82 / 5.86 / 5.86 | 0.24 / 0.24 / 0.24 | 0.08 / 0.03 / 0.01 |
| 2349 | 5.65 / 5.71 / 5.72 | 0.24 / 0.24 / 0.24 | 0.08 / 0.03 / 0.01 |
| 2251 | 5.40 / 5.43 / 5.45 | 0.25 / 0.24 / 0.23 | 0.08 / 0.03 / 0.01 |
| 2153 | 5.06 / 5.14 / 5.16 | 0.25 / 0.25 / 0.25 | 0.08 / 0.03 / 0.01 |
| 2055 | 4.82 / 4.84 / 4.86 | 0.25 / 0.25 / 0.25 | 0.08 / 0.03 / 0.01 |
| 2000 | 4.63 / 4.68 / 4.69 | 0.25 / 0.25 / 0.24 | 0.08 / 0.03 / 0.01 |
| 1957 | 4.52 / 4.55 / 4.57 | 0.26 / 0.25 / 0.26 | 0.08 / 0.03 / 0.01 |
| 1859 | 4.22 / 4.25 / 4.29 | 0.25 / 0.25 / 0.26 | 0.07 / 0.03 / 0.01 |
| 1762 | 3.93 / 3.96 / 3.99 | 0.25 / 0.25 / 0.24 | 0.07 / 0.03 / 0.01 |
| 1700 | 3.75 / 3.78 / 3.79 | 0.25 / 0.25 / 0.24 | 0.07 / 0.03 / 0.01 |
| 1664 | 3.63 / 3.67 / 3.69 | 0.24 / 0.25 / 0.23 | 0.07 / 0.03 / 0.01 |
| 1566 | 3.35 / 3.38 / 3.38 | 0.24 / 0.25 / 0.24 | 0.07 / 0.03 / 0.01 |
| 1450 | 3.02 / 3.06 / 3.05 | 0.24 / 0.24 / 0.24 | 0.07 / 0.03 / 0.01 |
| 1200 | 2.31 / 2.36 / 2.37 | 0.22 / 0.21 / 0.20 | 0.06 / 0.02 / 0.01 |
| 1050 | 1.92 / 1.97 / 2.00 | 0.20 / 0.22 / 0.19 | 0.05 / 0.02 / 0.01 |
| 900 | 1.55 / 1.62 / 1.64 | 0.20 / 0.19 / 0.19 | 0.04 / 0.02 / 0.01 |
| 780 | 1.30 / 1.38 / 1.39 | 0.17 / 0.17 / 0.12 | 0.04 / 0.02 / 0.01 |
| 680 | 1.12 / 1.18 / 1.20 | 0.12 / 0.13 / 0.08 | 0.03 / 0.01 / 0.01 |
| 600 | 1.02 / 1.04 / 1.08 | 0.10 / 0.09 / 0.07 | 0.02 / 0.01 / 0.01 |
| 520 | 0.93 / 0.94 / 1.00 | 0.07 / 0.07 / 0.04 | 0.01 / 0.01 / 0.00 |
| 450 | 0.86 / 0.88 / 0.94 | 0.05 / 0.04 / 0.01 | 0.01 / 0.01 / 0.00 |
| 390 | 0.84 / 0.83 / 0.90 | 0.04 / 0.04 / 0.01 | 0.01 / 0.00 / 0.00 |
| 340 | 0.81 / 0.81 / 0.87 | 0.03 / 0.02 / 0.01 | 0.00 / 0.00 / 0.00 |
| 300 | 0.80 / 0.80 / 0.85 | 0.03 / 0.03 / 0.01 | 0.00 / 0.00 / 0.00 |
| 260 | 0.79 / 0.78 / 0.83 | 0.02 / 0.01 / 0.01 | 0.00 / 0.00 / 0.00 |
| 225 | 0.78 / 0.77 / 0.82 | 0.02 / 0.00 / 0.01 | 0.00 / 0.00 / 0.00 |
| 195 | 0.77 / 0.77 / 0.81 | 0.01 / 0.00 / 0.00 | 0.00 / 0.00 / 0.00 |
| 170 | 0.77 / 0.77 / 0.80 | 0.00 / 0.00 / 0.00 | 0.00 / 0.00 / 0.00 |
| 145 | 0.77 / 0.77 / 0.79 | 0.00 / 0.00 / 0.00 | 0.00 / 0.00 / 0.00 |
| 125 | 0.77 / 0.77 / 0.79 | 0.00 / 0.00 / 0.00 | 0.00 / 0.00 / 0.00 |
| 105 | 0.77 / 0.77 / 0.78 | 0.00 / 0.00 / 0.00 | 0.00 / 0.00 / 0.00 |
| 90 | 0.77 / 0.77 / 0.78 | 0.00 / 0.00 / 0.01 | 0.00 / 0.00 / 0.00 |
| 75 | 0.77 / 0.77 / 0.78 | 0.00 / 0.00 / 0.00 | 0.00 / 0.00 / 0.00 |
| 62 | 0.77 / 0.77 / 0.78 | 0.00 / 0.00 / 0.00 | 0.00 / 0.00 / 0.00 |
| 50 | 0.77 / 0.77 / 0.78 | 0.00 / 0.00 / 0.01 | 0.00 / 0.00 / 0.00 |
| 40 | 0.77 / 0.77 / 0.78 | 0.00 / 0.00 / 0.02 | 0.00 / 0.00 / 0.00 |
